# A search for hops corrected by DFT for F1-1: CsAlSnAs2

Its self-consistent runs
| Program | Functional | Cutoff (eV) | Cell | Å³/atom | k-points | Energy (eV) | Pressure (GPa) | Largest force (eV/Å) |
| --- | --- | --- | --- | --- | --- | --- | --- | --- |
| VASP | r2scan+rvv10 (charge -3) | 600 | Cs12Al11Sn12As24 | 30.948 | 2 | −1042.62154 | 1.606 | 0.8466 |
| VASP | r2scan+rvv10 (charge -3) | 600 | Cs12Al11Sn12As24 | 30.948 | 2 | −1043.17943 | 1.455 | 0.4638 |
| VASP | r2scan+rvv10 (charge -3) | 600 | Cs12Al11Sn12As24 | 30.948 | 2 | −1043.32443 | 1.352 | 0.1489 |
| VASP | r2scan+rvv10 (charge -3) | 600 | Cs12Al11Sn12As24 | 30.948 | 2 | −1042.64132 | 1.718 | 0.1880 |
| VASP | r2scan+rvv10 (charge -3) | 600 | Cs12Al11Sn12As24 | 30.948 | 2 | −1042.68375 | 1.588 | 0.0488 |
| VASP | r2scan+rvv10 (charge -3) | 600 | Cs12Al11Sn12As24 | 30.948 | 2 | −1043.44660 | 1.679 | 0.3355 |
| VASP | r2scan+rvv10 (charge -3) | 600 | Cs12Al11Sn12As24 | 30.948 | 2 | −1043.52061 | 1.624 | 0.2529 |
| VASP | r2scan+rvv10 (charge -3) | 600 | Cs12Al11Sn12As24 | 30.948 | 2 | −1043.53773 | 1.570 | 0.0945 |
| VASP | r2scan+rvv10 (charge -3) | 600 | Cs12Al11Sn12As24 | 30.948 | 2 | −1040.20120 | 1.930 | 0.9973 |
| VASP | r2scan+rvv10 (charge -3) | 600 | Cs12Al11Sn12As24 | 30.948 | 2 | −1040.48299 | 1.755 | 1.0688 |
| VASP | r2scan+rvv10 (charge -3) | 600 | Cs12Al11Sn12As24 | 30.948 | 2 | −1041.13069 | 1.529 | 0.6114 |
| VASP | r2scan+rvv10 (charge -3) | 600 | Cs12Al11Sn12As24 | 30.948 | 2 | −1041.44287 | 1.450 | 0.3970 |
| VASP | r2scan+rvv10 (charge -3) | 600 | Cs12Al11Sn12As24 | 30.948 | 2 | −1041.48897 | 1.477 | 0.3388 |
| VASP | r2scan+rvv10 (charge -3) | 600 | Cs12Al11Sn12As24 | 30.948 | 2 | −1041.54429 | 1.437 | 0.8761 |
| VASP | r2scan+rvv10 (charge -3) | 600 | Cs12Al11Sn12As24 | 30.948 | 2 | −1041.63996 | 1.413 | 0.1688 |
| VASP | r2scan+rvv10 (charge -3) | 600 | Cs12Al11Sn12As24 | 30.948 | 2 | −1041.64226 | 1.445 | 0.1570 |
| VASP | r2scan+rvv10 (charge -3) | 600 | Cs12Al11Sn12As24 | 30.948 | 2 | −1041.61258 | 1.458 | 0.2164 |
| VASP | r2scan+rvv10 (charge -3) | 600 | Cs12Al11Sn12As24 | 30.948 | 2 | −1041.59104 | 1.592 | 0.3814 |
| VASP | r2scan+rvv10 (charge -3) | 600 | Cs12Al11Sn12As24 | 30.948 | 2 | −1041.63643 | 1.513 | 0.2468 |
